# A pull to the peak of the stress for S235: Fr5Hg

Its self-consistent runs, the preliminary ones and those for corrections included. Energies and band edges depend on the cutoff and k-points, and different programs and functionals share no zero
| Program | Functional | Cutoff (eV) | Cell | Å³/atom | k-points | Energy (eV) | Pressure (GPa) | Largest force (eV/Å) |
| --- | --- | --- | --- | --- | --- | --- | --- | --- |
| Our DFT code | r2scan+rvv10 | 500 | Fr10Hg2 | 87.534 | 22 | −174857.79981 | −0.010 | 0.0020 |
| Our DFT code | r2scan+rvv10 | 500 | Fr10Hg2 | 87.534 | 22 | −174857.78572 | 0.004 | 0.0055 |
| Our DFT code | r2scan+rvv10 | 500 | Fr10Hg2 | 87.534 | 51 | −174857.75728 | 0.005 | 0.0082 |
| Our DFT code | r2scan+rvv10 | 500 | Fr10Hg2 | 87.915 | 42 | −174857.77386 | −0.016 | 0.0009 |
| Our DFT code | r2scan+rvv10 | 500 | Fr10Hg2 | 88.797 | 42 | −174857.77143 | −0.041 | 0.0007 |
| Our DFT code | r2scan+rvv10 | 500 | Fr10Hg2 | 88.797 | 42 | −174857.77140 | −0.039 | 0.0003 |
| Our DFT code | r2scan+rvv10 | 500 | Fr10Hg2 | 87.911 | 42 | −174857.77413 | −0.016 | 0.0007 |
| Our DFT code | r2scan+rvv10 | 500 | Fr10Hg2 | 87.911 | 42 | −174857.77283 | −0.016 | 0.0002 |
| Our DFT code | r2scan+rvv10 | 500 | Fr10Hg2 | 87.911 | 42 | −174857.77334 | −0.016 | 0.0008 |
| Our DFT code | r2scan+rvv10 | 500 | Fr10Hg2 | 87.493 | 42 | −174857.77446 | −0.004 | 0.0004 |
| Our DFT code | r2scan+rvv10 | 500 | Fr10Hg2 | 87.222 | 42 | −174857.75748 | −0.004 | 0.0010 |
| Our DFT code | r2scan+rvv10 | 500 | Fr10Hg2 | 88.220 | 42 | −174857.76387 | −0.036 | 0.0002 |
| Our DFT code | r2scan+rvv10 | 500 | Fr10Hg2 | 89.052 | 42 | −174857.72234 | −0.068 | 0.0006 |
| Our DFT code | r2scan+rvv10 | 500 | Fr10Hg2 | 89.328 | 42 | −174857.72256 | −0.075 | 0.0009 |
| Our DFT code | r2scan+rvv10 | 500 | Fr10Hg2 | 90.293 | 42 | −174857.66279 | −0.083 | 0.0005 |
| Our DFT code | r2scan+rvv10 | 500 | Fr10Hg2 | 90.295 | 42 | −174857.66500 | −0.080 | 0.0013 |
| Our DFT code | r2scan+rvv10 | 500 | Fr10Hg2 | 90.238 | 42 | −174857.66510 | −0.079 | 0.0007 |
| Our DFT code | r2scan+rvv10 | 500 | Fr10Hg2 | 90.983 | 42 | −174857.60563 | −0.086 | 0.0005 |
| Our DFT code | r2scan+rvv10 | 500 | Fr10Hg2 | 90.903 | 42 | −174857.60622 | −0.085 | 0.0007 |
| Our DFT code | r2scan+rvv10 | 500 | Fr10Hg2 | 90.918 | 42 | −174857.60623 | −0.086 | 0.0008 |
| Our DFT code | r2scan+rvv10 | 500 | Fr10Hg2 | 91.456 | 42 | −174857.54515 | −0.091 | 0.0006 |
| Our DFT code | r2scan+rvv10 | 500 | Fr10Hg2 | 91.396 | 42 | −174857.54548 | −0.088 | 0.0011 |
| Our DFT code | r2scan+rvv10 | 500 | Fr10Hg2 | 91.735 | 42 | −174857.48668 | −0.083 | 0.0002 |
| Our DFT code | r2scan+rvv10 | 500 | Fr10Hg2 | 91.811 | 42 | −174857.48698 | −0.082 | 0.0004 |
